# Phonons of YBr3 in DFT: KY6AgAuBr21

Calculated with VASP (r²SCAN+rVV10) and phonopy.

## The displacements

| Run | Atom | Displacement (Å) | Energy above the undisplaced cell (meV) | Restoring force over displacement (eV/Å²) | Electronic steps |
| --- | --- | --- | --- | --- | --- |
| 1 | Br 1 | −0.0000 0.0158 0.0123 | 0.28 | 1.698 | 10 |
| 2 | Br 1 | 0.0137 0.0079 −0.0123 | 1.11 | 4.943 | 10 |
| 3 | Br 1 | −0.0137 0.0079 −0.0123 | 0.99 | 5.714 | 10 |
| 4 | Y 25 | −0.0000 0.0158 0.0123 | 1.88 | 8.690 | 10 |
| 5 | Br 1 | 0.0000 −0.0158 −0.0123 | 0.40 | 1.720 | 10 |
| 6 | Br 1 | −0.0137 −0.0079 0.0123 | 0.81 | 4.652 | 10 |
| 7 | Br 1 | 0.0137 −0.0079 0.0123 | 1.25 | 5.462 | 10 |
| 8 | Y 25 | 0.0000 −0.0158 −0.0123 | 1.60 | 8.732 | 11 |

## The run that the report quotes

```
DAV:   5    -0.542504352045E+03   -0.53873E-03   -0.15396E-02   376   0.326E-01    0.852E-01
DAV:   6    -0.542503687537E+03    0.66451E-03   -0.18839E-03   368   0.102E-01    0.238E-01
DAV:   7    -0.542503711910E+03   -0.24373E-04   -0.10243E-04   432   0.200E-02    0.248E-01
DAV:   8    -0.542503688203E+03    0.23706E-04   -0.37561E-05   352   0.156E-02    0.117E-01
DAV:   9    -0.542503683552E+03    0.46514E-05   -0.50731E-05   352   0.176E-02    0.262E-02
DAV:  10    -0.542503684383E+03   -0.83113E-06   -0.11173E-05   408   0.684E-03    0.127E-02
DAV:  11    -0.542503684084E+03    0.29873E-06   -0.47604E-07   200   0.172E-03
   1 F= -.54250368E+03 E0= -.54250368E+03  d E =-.132914E-11
```

```
  FREE ENERGIE OF THE ION-ELECTRON SYSTEM (eV)
  ---------------------------------------------------
  free  energy   TOTEN  =      -542.50368408 eV

  energy  without entropy=     -542.50368408  energy(sigma->0) =     -542.50368408
 POSITION                                       TOTAL-FORCE (eV/Angst)
 -----------------------------------------------------------------------------------
      5.82841     10.30399     -1.58246        -0.008907      0.002922      0.002708
      2.29341      4.18119     -1.58246        -0.011997      0.000752      0.000590
      2.29341      8.26306     -7.92675        -0.028989      0.000747     -0.017567
     -1.24160     10.30399     -1.58246        -0.006623      0.006167      0.000617
      1.23272      6.22725      1.58246        -0.002580      0.010636     -0.001166
      4.76772      4.18632     -4.76183        -0.018560     -0.001072     -0.025269
     -2.30228      4.18632     -4.76183        -0.001679      0.007900     -0.004435
      1.23272     10.30912     -4.76183        -0.004713      0.014887     -0.000456
      4.59569      8.15861     -4.76183        -0.008442     -0.004363     -0.002659
      1.06069     10.19955      1.58246        -0.006500     -0.008164     -0.002548
      1.06069     14.28142     -4.76183         0.023193     -0.048756     -0.048656
     -2.47431      8.15861     -4.76183        -0.006623     -0.004778     -0.001257
     -5.82841      6.02348     -4.76183         0.005350     -0.013757      0.002622
     -2.29341     12.14628     -4.76183         0.013898      0.001004     -0.001216
     -2.29341      8.06442      1.58246         0.009249     -0.001731     -0.002237
      1.24160      6.02348     -4.76183         0.007333     -0.003534     -0.004235
     -4.59569      8.16886     -1.58246         0.007195      0.010890      0.002383
     -1.06069      6.12793     -7.92675         0.004328     -0.006204      0.004142
     -1.06069      2.04606     -1.58246         0.006906      0.005714      0.001365
      2.47431      8.16886     -1.58246         0.005317      0.010294      0.001323
     -1.23272     10.10023     -7.92675         0.015136     -0.053767     -0.043711
     -4.76772     12.14116     -1.58246         0.003079     -0.008958      0.003431
      2.30228     12.14116     -1.58246        -0.000022     -0.006127      0.000744
     -1.23272      6.01836     -1.58246         0.004817     -0.009930      0.001897
      0.00000      8.14795     -9.53485        -0.000053      0.145864      0.085296
     -3.53500     10.20468     -3.17829        -0.001862     -0.006500     -0.013777
      3.53500     10.20468     -3.17829         0.000937     -0.007995     -0.013560
     -0.00000      4.08187     -3.17829         0.001042      0.002665     -0.008918
     -0.00000      8.16373      3.17829        -0.000014      0.000834      0.010483
      3.53500      6.12280     -3.16600         0.022569      0.006115      0.034307
     -3.53500      6.12280     -3.16600        -0.013861     -0.007180      0.015837
     -0.00000     12.24560     -3.16600        -0.008924     -0.034572      0.023921
 -----------------------------------------------------------------------------------
    total drift:                               -0.000042      0.000074      0.000111
```

## Frequencies at the wave vectors that the supercell holds, in THz

(0.500, 0.000, 0.500): 0.73 1.07 1.09 1.48 1.62 1.68 1.86 1.87 1.91 2.03 2.56 3.00 3.84 3.89 4.18 4.21 4.75 4.78 4.83 5.46 5.81 6.27 6.74 6.76

Further known sources of error: the phonons' missing dipole–dipole term.
